# Powder patterns and thermal motion: SrVPo3, polymorph S40

DFT here is VASP in r²SCAN+rVV10.

The nominal charges in SrVPo3 are Sr +2, V +4 and Po -2.

Conventional cell of polymorph S40 in DFT, without thermal expansion
| Space group | a (Å) | b | c | α (°) | β | γ |
| --- | --- | --- | --- | --- | --- | --- |
| P1 | 9.511 | 14.303 | 15.182 | 90.7 | 90.3 | 108.2 |

Its highest X-ray peaks from 2θ = 3.1° to 70°, simulated for a wavelength of 1.5406 Å and lines 0.12° wide, each given by the reflection that adds the most at its top
| h k l | d (Å) | 2θ (°) | Peak's height (highest = 100) |
| --- | --- | --- | --- |
| 2 2 −1 | 3.246 | 27.46 | 89 |
| −2 4 1 | 3.169 | 28.14 | 78 |
| 0 0 5 | 3.036 | 29.39 | 100 |
| −2 4 2 | 2.976 | 30.00 | 87 |
| 4 −2 0 | 2.377 | 37.82 | 97 |
| 0 6 0 | 2.264 | 39.79 | 90 |

Mean square displacements in S40 at 300 K, in PET-MAD (Å²)
| V | Sr | Po |
| --- | --- | --- |
| 0.0213 | 0.0197 | 0.0198 |

Limits and warnings
Texture, absorption, anomalous scattering and diffuse scattering are left out.
The peaks' angles have no error bar, since PET-MAD's relaxed structure is too far from DFT's for their lines to be compared.
No thermal expansion could be calculated for S40, so its cell is the static one, and a warm sample's lines would shift.
For these phonons DFT's structure of S40 was relaxed afresh in PET-MAD, which changed it by −0.7% in volume and up to 0.84 Å in an atom's place. Only the thermal motion and expansion come from the result, which can differ from the search's structure too.
With the force constants interpolated between the supercell's own wave vectors, S40 has imaginary modes down to 0.19i THz, which are left out of any sum that meets them. At q = (0, 1/2, 0) in the conventional cell's reciprocal axes, interpolation gives 0.19i THz, and a supercell that holds that wave vector gives 0.37 THz. So that mode is an artefact of the interpolation.
In S40 47% of the rms force at 300 K isn't harmonic, so its values at that temperature and above are rough.
No separate long-range electric term is added to the phonons, so the splitting of longitudinal from transverse optical modes is missing at Γ and rough near it.
No neutron scattering length is tabulated for Po in pymatgen, so there is no neutron pattern.

Potential
The potential here is PET-MAD (pet-mad-s v1.6.0), an open one that learned r²SCAN and covers these elements. It has no spin–orbit coupling, and no bar covers that. Po is given a mass of 208.98, and the heat and damage of radioactive decay are left out.
